# A search under pressure: Ti2Sn3S7O28

DFT here is VASP in r²SCAN+rVV10.

P1 at 7.5 GPa, as DFT relaxed it:
P1; a 6.690, b 8.821, c 9.123, α 118.2, β 100.8, γ 99.9
Ti 0.497 0.719 0.241
Ti 0.621 0.809 0.937
Sn 0.025 0.768 0.778
Sn 0.514 0.243 0.746
Sn 0.984 0.234 0.230
S 0.214 0.489 0.855
S 0.309 0.634 0.531
S 0.791 0.981 0.624
S 0.194 0.986 0.361
S 0.355 0.178 0.029
S 0.826 0.513 0.125
S 0.700 0.357 0.487
O 0.232 0.555 0.045
O 0.281 0.980 0.976
O 0.727 0.807 0.457
O 0.828 0.543 0.547
O 0.250 0.668 0.854
O 0.340 0.633 0.378
O 0.896 0.953 0.763
O 0.624 0.810 0.141
O 0.383 0.935 0.315
O 0.178 0.257 0.092
O 0.605 0.514 0.153
O 0.815 0.228 0.395
O 0.053 0.851 0.367
O 0.511 0.695 0.669
O 0.274 0.162 0.532
O 0.193 0.450 0.483
O 0.774 0.335 0.947
O 0.731 0.043 0.030
O 0.091 0.032 0.234
O 0.305 0.165 0.849
O 0.920 0.458 0.250
O 0.707 0.355 0.650
O 0.439 0.478 0.838
O 0.186 0.763 0.605
O 0.581 0.007 0.655
O 0.843 0.727 0.908
O 0.919 0.128 0.627
O 0.492 0.313 0.377
Ti has 4 or 6 O at 1.73–2.09 Å, not counting any longer bonds; Sn has 6 O at 1.96–2.15 Å; S has 3 or 4 O at 1.41–1.56 Å.

VASP's OSZICAR for P1 at 7.5 GPa, and the stress from its OUTCAR, to which the script adds a correction for the finite basis (the Pulay stress):
       N       E                     dE             d eps       ncg     rms          rms(c)
DAV:   1    -0.386188548929E+03   -0.38619E+03   -0.74141E+00 13532   0.299E+01    0.426E+00
DAV:   2    -0.386107819958E+03    0.80729E-01   -0.10032E+00 13748   0.112E+01    0.270E+00
DAV:   3    -0.386086596363E+03    0.21224E-01   -0.18507E-01 13908   0.554E+00    0.211E+00
DAV:   4    -0.386087274735E+03   -0.67837E-03   -0.73197E-02 13908   0.365E+00    0.586E-01
DAV:   5    -0.386086868036E+03    0.40670E-03   -0.19500E-02 13908   0.153E+00    0.453E-01
DAV:   6    -0.386087250605E+03   -0.38257E-03   -0.32591E-03 13908   0.850E-01    0.147E-01
DAV:   7    -0.386087301309E+03   -0.50704E-04   -0.91216E-04 13908   0.351E-01    0.136E-01
DAV:   8    -0.386087311453E+03   -0.10144E-04   -0.22228E-04 12660   0.190E-01    0.520E-02
DAV:   9    -0.386087299273E+03    0.12180E-04   -0.35793E-05  7188   0.112E-01    0.169E-02
DAV:  10    -0.386087294527E+03    0.47459E-05   -0.16808E-05  6292   0.714E-02
   1 F= -.38608729E+03 E0= -.38608729E+03  d E =-.830047E-12
  in kB      69.94179    69.48551    69.74514    -0.09487     0.01366     0.04424
  external pressure =       69.72 kB  Pullay stress =        0.00 kB

P2 at 7.5 GPa, as DFT relaxed it:
P1; a 6.793, b 8.376, c 9.131, α 115.9, β 98.7, γ 101.8
Ti 0.487 0.706 0.251
Ti 0.848 0.574 0.138
Sn 0.007 0.748 0.768
Sn 0.521 0.258 0.757
Sn 0.010 0.251 0.247
S 0.186 0.458 0.881
S 0.326 0.630 0.544
S 0.795 0.991 0.621
S 0.668 0.838 0.995
S 0.219 0.985 0.370
S 0.352 0.145 0.026
S 0.686 0.365 0.466
O 0.240 0.622 0.067
O 0.250 0.938 0.972
O 0.730 0.821 0.454
O 0.829 0.556 0.529
O 0.082 0.533 0.779
O 0.339 0.636 0.385
O 0.908 0.951 0.748
O 0.694 0.824 0.160
O 0.417 0.958 0.334
O 0.184 0.242 0.082
O 0.577 0.515 0.158
O 0.794 0.228 0.380
O 0.069 0.812 0.332
O 0.524 0.673 0.653
O 0.262 0.123 0.548
O 0.195 0.437 0.489
O 0.791 0.400 0.927
O 0.767 0.042 0.048
O 0.123 0.052 0.261
O 0.330 0.139 0.853
O 0.935 0.456 0.234
O 0.662 0.355 0.620
O 0.403 0.477 0.844
O 0.213 0.764 0.625
O 0.597 0.016 0.668
O 0.836 0.740 0.933
O 0.917 0.148 0.619
O 0.493 0.334 0.357
Ti has 4 or 6 O at 1.72–2.10 Å, not counting any longer bonds; Sn has 6 O at 1.94–2.08 Å; S has 3 or 4 O at 1.41–1.57 Å; Ti–Ti contacts of 3.02 Å.

VASP's OSZICAR for P2 at 7.5 GPa, and the stress from its OUTCAR, to which the script adds a correction for the finite basis (the Pulay stress):
       N       E                     dE             d eps       ncg     rms          rms(c)
DAV:   1    -0.386075207843E+03   -0.38608E+03   -0.74549E+00 13500   0.308E+01    0.471E+00
DAV:   2    -0.385924283829E+03    0.15092E+00   -0.11433E+00 13564   0.134E+01    0.282E+00
DAV:   3    -0.385888275838E+03    0.36008E-01   -0.21547E-01 13660   0.631E+00    0.214E+00
DAV:   4    -0.385889988921E+03   -0.17131E-02   -0.87119E-02 13908   0.379E+00    0.653E-01
DAV:   5    -0.385889884962E+03    0.10396E-03   -0.22256E-02 13892   0.164E+00    0.458E-01
DAV:   6    -0.385890190276E+03   -0.30531E-03   -0.37378E-03 13908   0.878E-01    0.169E-01
DAV:   7    -0.385890268887E+03   -0.78611E-04   -0.10647E-03 13908   0.340E-01    0.117E-01
DAV:   8    -0.385890268221E+03    0.66634E-06   -0.27794E-04 12916   0.246E-01    0.353E-02
DAV:   9    -0.385890252495E+03    0.15726E-04   -0.55573E-05  7996   0.120E-01    0.117E-02
DAV:  10    -0.385890249041E+03    0.34543E-05   -0.18772E-05  6252   0.724E-02
   1 F= -.38589025E+03 E0= -.38589025E+03  d E =-.502074E-63
  in kB      69.75014    69.88374    69.85925     0.04920    -0.05397     0.01089
  external pressure =       69.83 kB  Pullay stress =        0.00 kB

P3 at 7.5 GPa, as DFT relaxed it:
P1; a 6.716, b 8.544, c 9.111, α 115.8, β 97.8, γ 102.5
Ti 0.516 0.784 0.262
Ti 0.130 0.942 0.385
Sn 0.005 0.763 0.748
Sn 0.496 0.255 0.752
Sn 0.990 0.230 0.235
S 0.220 0.513 0.886
S 0.308 0.637 0.505
S 0.832 0.050 0.633
S 0.653 0.849 0.961
S 0.356 0.139 0.050
S 0.792 0.514 0.132
S 0.678 0.362 0.481
O 0.280 0.671 0.057
O 0.232 0.934 0.968
O 0.788 0.890 0.444
O 0.806 0.550 0.524
O 0.107 0.561 0.768
O 0.339 0.634 0.347
O 0.930 0.972 0.735
O 0.673 0.854 0.135
O 0.401 0.952 0.358
O 0.195 0.243 0.097
O 0.593 0.542 0.168
O 0.784 0.228 0.387
O 0.966 0.684 0.210
O 0.496 0.686 0.628
O 0.218 0.129 0.591
O 0.164 0.454 0.459
O 0.767 0.423 0.949
O 0.760 0.049 0.015
O 0.069 0.038 0.263
O 0.391 0.152 0.895
O 0.841 0.398 0.201
O 0.693 0.361 0.645
O 0.422 0.495 0.835
O 0.183 0.772 0.573
O 0.612 0.036 0.666
O 0.812 0.747 0.897
O 0.104 0.350 0.880
O 0.467 0.319 0.392
Ti has 4 or 6 O at 1.71–2.08 Å, not counting any longer bonds; Sn has 6 O at 1.93–2.13 Å; S has 3 or 4 O at 1.41–1.60 Å.

VASP's OSZICAR for P3 at 7.5 GPa, and the stress from its OUTCAR, to which the script adds a correction for the finite basis (the Pulay stress):
       N       E                     dE             d eps       ncg     rms          rms(c)
DAV:   1    -0.385936065445E+03   -0.38594E+03   -0.74342E+00 13564   0.296E+01    0.402E+00
DAV:   2    -0.385890900178E+03    0.45165E-01   -0.94134E-01 13900   0.102E+01    0.260E+00
DAV:   3    -0.385879612844E+03    0.11287E-01   -0.17464E-01 13908   0.509E+00    0.203E+00
DAV:   4    -0.385879607277E+03    0.55671E-05   -0.63022E-02 13908   0.364E+00    0.585E-01
DAV:   5    -0.385879341938E+03    0.26534E-03   -0.18888E-02 13892   0.140E+00    0.422E-01
DAV:   6    -0.385879727958E+03   -0.38602E-03   -0.29729E-03 13908   0.790E-01    0.144E-01
DAV:   7    -0.385879762216E+03   -0.34258E-04   -0.82805E-04 13908   0.386E-01    0.131E-01
DAV:   8    -0.385879768923E+03   -0.67071E-05   -0.17362E-04 11636   0.191E-01    0.373E-02
DAV:   9    -0.385879762445E+03    0.64778E-05   -0.41828E-05  7604   0.995E-02
   1 F= -.38587976E+03 E0= -.38587976E+03  d E =-.372047E-48
  in kB      69.94757    69.99776    69.83786    -0.12645     0.07942     0.01897
  external pressure =       69.93 kB  Pullay stress =        0.00 kB

SnO2 at 7.5 GPa, as DFT relaxed it:
P42/mnm; a 4.684, b 4.684, c 3.181, α 90.0, β 90.0, γ 90.0
Sn 2b 0.000 0.000 0.500
O 4f 0.695 0.305 0.500
Sn has 6 O at 2.02–2.05 Å.

VASP's OSZICAR for SnO2 at 7.5 GPa, and the stress from its OUTCAR, to which the script adds a correction for the finite basis (the Pulay stress):
       N       E                     dE             d eps       ncg     rms          rms(c)
DAV:   1    -0.832863447193E+02   -0.83286E+02   -0.18108E+00  4032   0.265E+01    0.234E+00
DAV:   2    -0.832853744436E+02    0.97028E-03   -0.89827E-02  3648   0.939E+00    0.181E+00
DAV:   3    -0.832871603709E+02   -0.17859E-02   -0.10728E-02  3712   0.134E+00    0.594E-01
DAV:   4    -0.832874041965E+02   -0.24383E-03   -0.62702E-04  3904   0.806E-01    0.577E-02
DAV:   5    -0.832874325378E+02   -0.28341E-04   -0.10844E-04  3824   0.192E-01    0.199E-02
DAV:   6    -0.832874294422E+02    0.30956E-05   -0.38118E-06  3184   0.889E-02    0.598E-03
DAV:   7    -0.832874299093E+02   -0.46710E-06   -0.17847E-06  2352   0.180E-02
   1 F= -.83287430E+02 E0= -.83287430E+02  d E =-.104825E-13
  in kB      71.86913    71.86913    71.80843     0.00000     0.00000     0.00000
  external pressure =       71.85 kB  Pullay stress =        0.00 kB

SnS2O8 at 7.5 GPa, as DFT relaxed it:
P21/c; a 4.687, b 5.615, c 9.423, α 90.0, β 111.8, γ 90.0
Sn 2c 0.000 0.000 0.500
S 4e 0.638 0.228 0.177
O 4e 0.256 0.754 0.652
O 4e 0.261 0.544 0.873
O 4e 0.296 0.257 0.622
O 4e 0.748 0.478 0.628
Sn has 6 O at 2.02–2.04 Å; S has 4 O at 1.41–1.50 Å.

VASP's OSZICAR for SnS2O8 at 7.5 GPa, and the stress from its OUTCAR, to which the script adds a correction for the finite basis (the Pulay stress):
       N       E                     dE             d eps       ncg     rms          rms(c)
DAV:   1    -0.204425054058E+03   -0.20443E+03   -0.39249E+00  9336   0.314E+01    0.350E+00
DAV:   2    -0.204413376861E+03    0.11677E-01   -0.32887E-01  9288   0.643E+00    0.211E+00
DAV:   3    -0.204411734197E+03    0.16427E-02   -0.65006E-02  9736   0.470E+00    0.919E-01
DAV:   4    -0.204412189475E+03   -0.45528E-03   -0.13604E-02  8968   0.907E-01    0.368E-01
DAV:   5    -0.204412446483E+03   -0.25701E-03   -0.11385E-03  9760   0.404E-01    0.147E-01
DAV:   6    -0.204412370559E+03    0.75924E-04   -0.20283E-04  7888   0.407E-01    0.697E-02
DAV:   7    -0.204412373448E+03   -0.28889E-05   -0.95720E-05  6688   0.105E-01    0.221E-02
DAV:   8    -0.204412366453E+03    0.69949E-05   -0.76083E-06  4456   0.730E-02    0.201E-02
DAV:   9    -0.204412365191E+03    0.12622E-05   -0.58793E-06  4352   0.606E-02
   1 F= -.20441237E+03 E0= -.20441237E+03  d E =-.500917E-24
  in kB      71.42723    70.72440    72.15212     0.00000     0.00000     0.53303
  external pressure =       71.43 kB  Pullay stress =        0.00 kB

TiSO5 at 7.5 GPa, as DFT relaxed it:
P4/n (origin choice 1); a 6.116, b 6.116, c 3.797, α 90.0, β 90.0, γ 90.0
Ti 2c 0.500 0.000 0.225
S 2b 0.000 0.000 0.500
O 8g 0.816 0.067 0.278
O 2c 0.500 0.000 0.782
Ti has 6 O at 1.68–2.12 Å; S has 4 O at 1.46 Å.

VASP's OSZICAR for TiSO5 at 7.5 GPa, and the stress from its OUTCAR, to which the script adds a correction for the finite basis (the Pulay stress):
       N       E                     dE             d eps       ncg     rms          rms(c)
DAV:   1    -0.134220593503E+03   -0.13422E+03   -0.21753E+00  5280   0.167E+01    0.177E+00
DAV:   2    -0.134202269815E+03    0.18324E-01   -0.28381E-01  5968   0.900E+00    0.160E+00
DAV:   3    -0.134186775362E+03    0.15494E-01   -0.33093E-02  6024   0.338E+00    0.104E+00
DAV:   4    -0.134187279006E+03   -0.50364E-03   -0.11031E-02  5960   0.657E-01    0.320E-01
DAV:   5    -0.134187285942E+03   -0.69362E-05   -0.15447E-03  6120   0.485E-01    0.159E-01
DAV:   6    -0.134187297073E+03   -0.11131E-04   -0.18475E-04  5672   0.129E-01    0.241E-02
DAV:   7    -0.134187302411E+03   -0.53382E-05   -0.84055E-05  5832   0.776E-02    0.194E-02
DAV:   8    -0.134187299479E+03    0.29321E-05   -0.30083E-06  2496   0.339E-02
   1 F= -.13418730E+03 E0= -.13418730E+03  d E =-.291786E-11
  in kB      67.10633    67.10633    66.96006     0.00001     0.00000     0.00000
  external pressure =       67.06 kB  Pullay stress =        0.00 kB
